# Powder patterns and thermal motion: Cs6KTlZn6Au4Cl24, polymorph S18

DFT here is VASP in r²SCAN+rVV10.

The nominal charges in Cs6KTlZn6Au4Cl24 are Cs +1, K +1, Tl +1, Zn +2, Au +1 and Cl -1.

Conventional cell of polymorph S18 at 300 K, from DFT's static cell and the learned potential's expansion by zero-point and thermal motion together
| Space group | a (Å) | b | c | α (°) | β | γ |
| --- | --- | --- | --- | --- | --- | --- |
| P1 | 9.609 | 10.224 | 13.948 | 80.5 | 75.9 | 88.8 |

Its highest X-ray peaks from 2θ = 3.1° to 70°, simulated for a wavelength of 1.5406 Å and lines 0.12° wide, each given by the reflection that adds the most at its top, and how far the learned potential's own cell would shift that
| h k l | d (Å) | 2θ (°) | Peak's height (highest = 100) | Shift in 2θ (°) |
| --- | --- | --- | --- | --- |
| 0 0 1 | 13.340 | 6.62 | 100 | −0.01 |
| −1 1 2 | 4.644 | 19.09 | 63 | 0.02 |
| 1 1 3 | 4.335 | 20.47 | 48 | 0.06 |
| 2 1 0 | 4.196 | 21.16 | 70 | −0.07 |
| −1 3 1 | 3.147 | 28.33 | 53 | 0.00 |
| 1 2 4 | 3.067 | 29.09 | 88 | 0.12 |

Mean square displacements in S18 at 300 K, in the learned potential (Å²)
| Cl | K | Zn | Cs | Au | Tl |
| --- | --- | --- | --- | --- | --- |
| 0.0526 | 0.0671 | 0.0393 | 0.0538 | 0.0498 | 0.0522 |

Limits and warnings
Texture, absorption, anomalous scattering and diffuse scattering are left out.
With the force constants interpolated between the supercell's own wave vectors, S18 has imaginary modes down to 0.04i THz, which are left out of any sum that meets them. They may be artefacts of that interpolation.
In S18 42% of the rms force at 300 K isn't harmonic, so its values at that temperature and above are rough.
No separate long-range electric term is added to the phonons, so the splitting of longitudinal from transverse optical modes is missing at Γ and rough near it.
